# A pull to the peak of the stress for F1-1: K2Ca2Ge3F18

Its self-consistent runs, the preliminary ones and those for corrections included. Energies and band edges depend on the cutoff and k-points, and different programs and functionals share no zero. A gap that is reported also takes in k-points off these meshes
| Program | Functional | Cutoff (eV) | Cell | Å³/atom | k-points | Energy (eV) | Band edges on its mesh (eV) | Pressure (GPa) | Largest force (eV/Å) |
| --- | --- | --- | --- | --- | --- | --- | --- | --- | --- |
| Our DFT code | r2scan+rvv10 | 500 | K4Ca4Ge6F36 | 13.857 | 8 | −68455.16647 | 0.8202 7.9469 | 0.000 | 0.0038 |
| Our DFT code | r2scan+rvv10 | 500 | K4Ca4Ge6F36 | 13.857 | 22 | −68455.16651 | 0.8202 7.9469 | 0.000 | 0.0038 |
| Our DFT code | r2scan+rvv10 | 500 | K4Ca4Ge6F36 | 13.918 | 12 | −68455.15429 | 0.7888 7.8857 | −0.249 | 0.0002 |
| Our DFT code | r2scan+rvv10 | 500 | K4Ca4Ge6F36 | 14.072 | 12 | −68455.13732 | 0.6934 7.7576 | −0.681 | 0.0016 |
| Our DFT code | r2scan+rvv10 | 500 | K4Ca4Ge6F36 | 14.041 | 12 | −68455.14085 | 0.7145 7.7816 | −0.613 | 0.0008 |
| Our DFT code | r2scan+rvv10 | 500 | K4Ca4Ge6F36 | 13.917 | 12 | −68455.14141 | 0.7955 7.8813 | −0.277 | 0.0008 |
| Our DFT code | r2scan+rvv10 | 500 | K4Ca4Ge6F36 | 13.896 | 12 | −68455.15472 | 0.8014 7.9049 | −0.179 | 0.0006 |
| Our DFT code | r2scan+rvv10 | 500 | K4Ca4Ge6F36 | 13.897 | 12 | −68455.15473 | 0.8005 7.9031 | −0.189 | 0.0021 |
| Our DFT code | r2scan+rvv10 | 500 | K4Ca4Ge6F36 | 13.897 | 12 | −68455.15472 | 0.8009 7.9040 | −0.184 | 0.0009 |
| Our DFT code | r2scan+rvv10 | 500 | K4Ca4Ge6F36 | 14.004 | 12 | −68454.97574 | 0.7551 7.7800 | −0.752 | 0.0005 |
| Our DFT code | r2scan+rvv10 | 500 | K4Ca4Ge6F36 | 14.006 | 12 | −68454.97568 | 0.7545 7.7787 | −0.758 | 0.0010 |
| Our DFT code | r2scan+rvv10 | 500 | K4Ca4Ge6F36 | 14.128 | 12 | −68454.39728 | 0.7256 7.6226 | −1.476 | 0.0006 |
| Our DFT code | r2scan+rvv10 | 500 | K4Ca4Ge6F36 | 14.151 | 12 | −68454.39812 | 0.7114 7.6042 | −1.534 | 0.0005 |
| Our DFT code | r2scan+rvv10 | 500 | K4Ca4Ge6F36 | 14.157 | 12 | −68454.39835 | 0.7073 7.5994 | −1.545 | 0.0002 |
| Our DFT code | r2scan+rvv10 | 500 | K4Ca4Ge6F36 | 14.285 | 12 | −68453.45409 | 0.6915 7.4393 | −2.118 | 0.0084 |
| Our DFT code | r2scan+rvv10 | 500 | K4Ca4Ge6F36 | 14.378 | 12 | −68453.46119 | 0.6260 7.3715 | −2.279 | 0.0020 |
| Our DFT code | r2scan+rvv10 | 500 | K4Ca4Ge6F36 | 14.378 | 12 | −68453.46151 | 0.6239 7.3725 | −2.256 | 0.0085 |
| Our DFT code | r2scan+rvv10 | 500 | K4Ca4Ge6F36 | 14.581 | 12 | −68452.28747 | 0.5717 7.1869 | −2.477 | 0.0004 |
| Our DFT code | r2scan+rvv10 | 500 | K4Ca4Ge6F36 | 14.672 | 12 | −68452.30745 | 0.5023 7.1277 | −2.565 | 0.0049 |
| Our DFT code | r2scan+rvv10 | 500 | K4Ca4Ge6F36 | 14.693 | 12 | −68452.31939 | 0.4811 7.1184 | −2.499 | 0.0041 |
| Our DFT code | r2scan+rvv10 | 500 | K4Ca4Ge6F36 | 14.717 | 12 | −68452.33601 | 0.4676 7.1115 | −2.366 | 0.0052 |
| Our DFT code | r2scan+rvv10 | 500 | K4Ca4Ge6F36 | 14.744 | 12 | −68452.35589 | 0.4749 7.1042 | −2.209 | 0.0057 |
| Our DFT code | r2scan+rvv10 | 500 | K4Ca4Ge6F36 | 14.270 | 12 | −68453.96986 | 0.6647 7.4817 | −1.957 | 0.0018 |
| Our DFT code | r2scan+rvv10 | 500 | K4Ca4Ge6F36 | 14.325 | 12 | −68453.72450 | 0.6461 7.4252 | −2.129 | 0.0092 |
| Our DFT code | r2scan+rvv10 | 500 | K4Ca4Ge6F36 | 14.570 | 12 | −68452.88955 | 0.4988 7.2285 | −2.292 | 0.0064 |
| Our DFT code | r2scan+rvv10 | 500 | K4Ca4Ge6F36 | 14.547 | 12 | −68452.89578 | 0.5197 7.2394 | −2.360 | 0.0029 |
| Our DFT code | r2scan+rvv10 | 500 | K4Ca4Ge6F36 | 14.511 | 12 | −68452.89687 | 0.5610 7.2563 | −2.441 | 0.0040 |
| Our DFT code | r2scan+rvv10 | 500 | K4Ca4Ge6F36 | 14.524 | 12 | −68452.89789 | 0.5484 7.2495 | −2.422 | 0.0021 |
